# Thermal expansion and heat capacity: MnAsTe4F, polymorph S6

The nominal charges in MnAsTe4F are Mn +4, As +5, Te -2 and F -1.

Thermal expansion and heat capacity of polymorph S6, from harmonic phonons in the learned potential
| At 300 K | Value | Error bar | The bar covers |
| --- | --- | --- | --- |
| Volume expansion, first order (10⁻⁶/K) | 44.0 | ±2.4 | supercell, mesh and strain; the two theories |
| Volume expansion, quasi-harmonic over volume (10⁻⁶/K) | 41.6 | ±2.5 | the two theories; the fit's range |
| Grüneisen parameter, αBV/Cv | 1.02 | ±0.05 | supercell, mesh and strain; the two theories |
| Cp (J/(K mol of atoms)) | 24.49 | ±0.12 | supercell, mesh and strain; the expansion's bar |
| Vibrational entropy (J/(K mol of atoms)) | 41.84 | ±0.07 | supercell, mesh and strain |
| Static bulk modulus (GPa) | 35.5 | ±0.1 | supercell, mesh and strain |
| Bulk modulus, quasi-harmonic over volume (GPa) | 33.3 | ±0.6 | the fit's range |
| Cp (J/(g K)) | 0.260 | ±0.001 | supercell, mesh and strain; the expansion's bar |
| Debye temperature of the hot limit, from the mean square frequency (K) | 284 | not calculated | nothing |

Linear expansion of S6 at 300 K, to first order (10⁻⁶/K)
| Run | Along a | Along b | Along c | Least principal value | Middle | Greatest |
| --- | --- | --- | --- | --- | --- | --- |
| Main | −1.7 | 11.7 | 19.9 | −26.2 | 19.9 | 50.4 |
| Repeated with other settings | −4.0 | 10.6 | 21.2 | −14.9 | 7.2 | 50.9 |

Against temperature
| T (K) | Volume expansion, first order (10⁻⁶/K) | Volume expansion, quasi-harmonic over volume (10⁻⁶/K) | Cp, first order (J/(g K)) | Bulk modulus, quasi-harmonic over volume (GPa) |
| --- | --- | --- | --- | --- |
| 100 | 37.3 | 34.4 | 0.199 | 34.8 |
| 200 | 42.6 | 39.9 | 0.246 | 34.1 |
| 300 | 44.0 | 41.6 | 0.260 | 33.3 |
| 400 | 44.5 | 42.5 | 0.267 | 32.6 |
| 600 | 45.0 | 43.6 | 0.275 | 31.2 |

Sources of the error bar on the first-order volume expansion of S6, added in quadrature
| Source | Arithmetic | Change (10⁻⁶/K) |
| --- | --- | --- |
| supercell, mesh and strain | 43.22 − 43.97 | −0.75 |
| the two theories | 41.65 − 43.97 | −2.32 |

Limits and warnings
No bar covers anharmonicity beyond the quasi-harmonic level or the functional's error.
With the force constants interpolated between the supercell's own wave vectors, S6 has imaginary modes down to 0.38i THz, which are left out of any sum that meets them. At q = (−1/2, 0, −1/2) in the conventional cell's reciprocal axes, interpolation gives 0.38i THz, and a supercell that holds that wave vector gives 0.07i THz. That is too slight to show an instability. False softness tends to overstate the atoms' thermal motion, and makes other values that hang on the lowest modes less sure.
The potential has no spins, so magnetic order, its heat capacity and its coupling to the lattice are left out.
In S6 49% of the rms force at 600 K isn't harmonic, so its values at that temperature and above are rough.
For Mn in S6 40% of the rms force isn't harmonic at 300 K, so that element's motion is rough from there.
No separate long-range electric term is added to the phonons, so the splitting of longitudinal from transverse optical modes is missing at Γ and rough near it.
Values above room temperature assume that the phase survives.

Wall time and hardware
The relaxation and the phonons at rest, under strain and at each volume, with their tests, in the learned potential, for S6 (42 atoms in the cell): 14 s on one H100 and 20 CPU cores, both shared with up to five other calculations.
